# Thermodynamic integration for F1-1: KRbV3AgO9

Its self-consistent runs, the preliminary ones and those for corrections included. Energies and band edges depend on the cutoff and k-points, and different programs and functionals share no zero
| Program | Functional | Cutoff (eV) | Cell | Å³/atom | k-points | Energy (eV) | Pressure (GPa) | Largest force (eV/Å) |
| --- | --- | --- | --- | --- | --- | --- | --- | --- |
| VASP | r2scan+rvv10 | 600 | Rb4K4Ag4V12O36 | 15.633 | 6 | −709.05322 | 0.010 | 0.0789 |
| VASP | r2scan+rvv10 | 600 | Rb4K4Ag4V12O36 | 15.490 | 4 | −692.73650 | −4.367 | 5.1204 |
| VASP | r2scan+rvv10 | 600 | Rb8K8Ag8V24O72 | 16.060 | 2 | −1390.01952 | −3.094 | 7.3174 |
| VASP | r2scan+rvv10 | 600 | Rb8K8Ag8V24O72 | 15.558 | 2 | −1363.97344 | −4.071 | 9.3037 |
| VASP | r2scan+rvv10 | 600 | Rb8K8Ag8V24O72 | 15.451 | 2 | −1411.05231 | −2.435 | 3.2714 |
| VASP | r2scan+rvv10 | 600 | Rb4K4Ag4V12O36 | 16.417 | 4 | −677.07933 | −5.866 | 11.0754 |
| VASP | r2scan+rvv10 | 600 | Rb8K8Ag8V24O72 | 15.864 | 2 | −1366.44268 | −4.476 | 8.4430 |
| VASP | r2scan+rvv10 | 600 | Rb8K8Ag8V24O72 | 16.134 | 2 | −1392.73101 | −2.727 | 6.8307 |
| VASP | r2scan+rvv10 | 600 | Rb8K8Ag8V24O72 | 15.979 | 2 | −1401.18293 | −4.156 | 5.0392 |
| VASP | r2scan+rvv10 | 600 | Rb4K4Ag4V12O36 | 16.389 | 4 | −688.15286 | −3.533 | 10.2982 |
| VASP | r2scan+rvv10 | 600 | Rb8K8Ag8V24O72 | 16.546 | 2 | −1402.28256 | −4.843 | 5.6138 |
| VASP | r2scan+rvv10 | 600 | Rb8K8Ag8V24O72 | 15.905 | 2 | −1410.38150 | −4.692 | 3.5446 |
| VASP | r2scan+rvv10 | 600 | Rb8K8Ag8V24O72 | 15.889 | 2 | −1405.56307 | −3.749 | 4.8017 |
| VASP | r2scan+rvv10 | 600 | Rb4K4Ag4V12O36 | 16.928 | 4 | −680.01942 | −4.568 | 8.3698 |
